# More states and competing phases in DFT: Rb3Sb5Br28

DFT here is VASP in r²SCAN+rVV10.

S9, as DFT relaxed it:
P1; a 8.935, b 12.715, c 12.986, α 101.2, β 107.5, γ 108.8
Rb 0.423 0.888 0.162
Rb 0.725 0.577 0.199
Rb 0.891 0.093 0.979
Sb 0.304 0.991 0.843
Sb 0.506 0.413 0.664
Sb 0.018 0.992 0.310
Sb 0.161 0.490 0.076
Sb 0.966 0.420 0.484
Br 0.134 0.849 0.644
Br 0.662 0.625 0.789
Br 0.837 0.844 0.102
Br 0.008 0.630 0.054
Br 0.365 0.627 0.281
Br 0.196 0.865 0.349
Br 0.248 0.389 0.720
Br 0.529 0.121 0.783
Br 0.484 0.137 0.051
Br 0.071 0.610 0.435
Br 0.185 0.126 0.515
Br 0.944 0.373 0.151
Br 0.960 0.354 0.871
Br 0.228 0.109 0.234
Br 0.908 0.521 0.646
Br 0.483 0.869 0.891
Br 0.662 0.341 0.334
Br 0.384 0.446 0.477
Br 0.835 0.193 0.575
Br 0.549 0.057 0.471
Br 0.378 0.609 0.002
Br 0.793 0.862 0.370
Br 0.313 0.349 0.097
Br 0.840 0.115 0.265
Br 0.128 0.118 0.804
Br 0.491 0.782 0.574
Br 0.092 0.876 0.921
Br 0.770 0.926 0.677
Rb has 10 or 12 Br at 3.48–4.19 Å; Sb has 3 or 6 Br at 2.51–2.62 Å; Br–Br contacts of 2.34–2.35 Å.

The relaxation of S9 on the coarser k-mesh, printed by the script:
step   energy/eV  volume/Å³  force/(eV/Å)  pressure/GPa  cycles
   1  -566.04958   1242.704        0.4255         0.988      16
   2  -566.05387   1267.723        0.4267         0.741      27
   3  -566.19004   1261.618        0.2036         0.305      19
   4  -566.21029   1260.219        0.0975        -0.003      18
   5  -566.22035   1261.038        0.0376        -0.036       5

VASP's OSZICAR for S9, on the final 3×2×2 k-mesh:
       N       E                     dE             d eps       ncg     rms          rms(c)
DAV:   1    -0.566478442156E+03   -0.56648E+03   -0.66409E+00  5432   0.155E+01    0.144E+01
DAV:   2    -0.566287457179E+03    0.19098E+00   -0.13246E+00  5464   0.108E+01    0.116E+01
DAV:   3    -0.566338300555E+03   -0.50843E-01   -0.96160E-01  5792   0.882E+00    0.145E+01
DAV:   4    -0.566251459289E+03    0.86841E-01   -0.42490E-01  5288   0.627E+00    0.119E+00
DAV:   5    -0.566263321218E+03   -0.11862E-01   -0.90147E-02  5840   0.140E+00    0.449E+00
DAV:   6    -0.566267534790E+03   -0.42136E-02   -0.16335E-02  5912   0.545E-01    0.270E+00
DAV:   7    -0.566268619322E+03   -0.10845E-02   -0.79956E-02  5544   0.119E+00    0.161E+01
DAV:   8    -0.566268207921E+03    0.41140E-03   -0.21618E-02  5472   0.764E-01    0.148E+01
DAV:   9    -0.566261745683E+03    0.64622E-02   -0.56525E-03  5808   0.453E-01    0.113E+01
DAV:  10    -0.566259024998E+03    0.27207E-02   -0.82182E-03  5864   0.337E-01    0.640E+00
DAV:  11    -0.566259545353E+03   -0.52036E-03   -0.11632E-03  5208   0.135E-01    0.694E+00
DAV:  12    -0.566258156476E+03    0.13889E-02   -0.15396E-03  5208   0.199E-01    0.451E+00
DAV:  13    -0.566258117647E+03    0.38829E-04   -0.47453E-04  5232   0.106E-01    0.404E+00
DAV:  14    -0.566257688065E+03    0.42958E-03   -0.10957E-03  4864   0.138E-01    0.157E+00
DAV:  15    -0.566257727919E+03   -0.39854E-04   -0.97586E-04  5040   0.883E-02    0.382E-01
DAV:  16    -0.566257730375E+03   -0.24561E-05   -0.11415E-04  2424   0.458E-02    0.639E-02
DAV:  17    -0.566257727337E+03    0.30375E-05   -0.46754E-05  2568   0.500E-02
   1 F= -.56625773E+03 E0= -.56625773E+03  d E =-.125482E-25

S10, as DFT relaxed it:
P1; a 8.805, b 12.813, c 13.100, α 101.7, β 108.4, γ 107.4
Rb 0.417 0.881 0.158
Rb 0.739 0.586 0.211
Rb 0.896 0.096 0.987
Sb 0.303 0.996 0.848
Sb 0.561 0.443 0.692
Sb 0.019 0.983 0.305
Sb 0.159 0.489 0.074
Sb 0.993 0.430 0.500
Br 0.139 0.863 0.646
Br 0.651 0.655 0.796
Br 0.826 0.839 0.100
Br 0.995 0.624 0.042
Br 0.364 0.629 0.278
Br 0.187 0.855 0.346
Br 0.286 0.380 0.731
Br 0.534 0.131 0.801
Br 0.478 0.134 0.060
Br 0.091 0.613 0.445
Br 0.203 0.127 0.511
Br 0.942 0.378 0.149
Br 0.962 0.350 0.870
Br 0.233 0.094 0.230
Br 0.944 0.539 0.664
Br 0.485 0.873 0.892
Br 0.687 0.353 0.346
Br 0.414 0.450 0.495
Br 0.847 0.205 0.572
Br 0.550 0.166 0.535
Br 0.376 0.604 0.001
Br 0.794 0.873 0.374
Br 0.321 0.353 0.104
Br 0.849 0.114 0.264
Br 0.125 0.125 0.812
Br 0.494 0.797 0.568
Br 0.084 0.876 0.914
Br 0.772 0.943 0.676
Rb has 10 or 11 Br at 3.47–4.06 Å; Sb has 3 or 6 Br at 2.51–2.63 Å; Br–Br contacts of 2.34–2.37 Å.

The relaxation of S10 on the coarser k-mesh, printed by the script:
step   energy/eV  volume/Å³  force/(eV/Å)  pressure/GPa  cycles
   1  -566.03702   1247.799        0.4165         0.993      15
   2  -566.04452    1272.92        0.4211         0.766      45
   3  -566.18403   1269.119        0.2627         0.356      21
   4  -566.19398   1264.938        0.1449        -0.175      19
   5  -566.22347   1264.997        0.0695         0.002      25
   6  -566.22424   1268.754        0.0677         0.028      22
   7   -566.2275   1269.148        0.0455         0.007      21
   8  -566.22872   1265.403        0.0535        -0.013      29
   9  -566.22933   1264.445        0.0276         0.014      28

VASP's OSZICAR for S10, on the final 3×2×2 k-mesh:
       N       E                     dE             d eps       ncg     rms          rms(c)
DAV:   1    -0.566356744169E+03   -0.56636E+03   -0.61480E+00  5016   0.144E+01    0.747E+00
DAV:   2    -0.566274623584E+03    0.82121E-01   -0.69039E-01  5464   0.896E+00    0.276E+00
DAV:   3    -0.566275156142E+03   -0.53256E-03   -0.19945E-01  5888   0.263E+00    0.370E+00
DAV:   4    -0.566281918211E+03   -0.67621E-02   -0.68295E-02  6056   0.105E+00    0.271E+00
DAV:   5    -0.566280419348E+03    0.14989E-02   -0.15918E-02  6096   0.874E-01    0.188E+00
DAV:   6    -0.566279878175E+03    0.54117E-03   -0.61552E-03  6056   0.341E-01    0.270E-01
DAV:   7    -0.566280029218E+03   -0.15104E-03   -0.38733E-03  6008   0.219E-01    0.348E-01
DAV:   8    -0.566280052615E+03   -0.23397E-04   -0.10719E-03  6032   0.116E-01    0.100E-01
DAV:   9    -0.566280057124E+03   -0.45090E-05   -0.65323E-04  5480   0.892E-02    0.462E-02
DAV:  10    -0.566280109993E+03   -0.52869E-04   -0.36786E-04  4728   0.678E-02    0.487E-02
DAV:  11    -0.566280110632E+03   -0.63991E-06   -0.11152E-04  2824   0.736E-02    0.170E-02
DAV:  12    -0.566280113210E+03   -0.25774E-05   -0.64673E-05  2848   0.463E-02
   1 F= -.56628011E+03 E0= -.56628011E+03  d E =-.863584E-24

S11, as DFT relaxed it:
P1; a 9.324, b 12.692, c 12.774, α 99.5, β 111.3, γ 110.4
Rb 0.696 0.206 0.902
Rb 0.838 0.960 0.419
Rb 0.177 0.993 0.090
Sb 0.583 0.872 0.009
Sb 0.541 0.729 0.593
Sb 0.282 0.318 0.977
Sb 0.423 0.087 0.489
Sb 0.941 0.536 0.601
Br 0.412 0.660 0.863
Br 0.458 0.679 0.373
Br 0.093 0.098 0.830
Br 0.659 0.028 0.610
Br 0.619 0.300 0.642
Br 0.047 0.373 0.860
Br 0.866 0.799 0.651
Br 0.437 0.825 0.145
Br 0.763 0.092 0.157
Br 0.691 0.470 0.403
Br 0.481 0.529 0.115
Br 0.572 0.134 0.357
Br 0.232 0.872 0.344
Br 0.141 0.267 0.113
Br 0.146 0.693 0.555
Br 0.353 0.931 0.888
Br 0.007 0.411 0.314
Br 0.036 0.374 0.557
Br 0.937 0.478 0.152
Br 0.484 0.524 0.600
Br 0.278 0.036 0.625
Br 0.408 0.351 0.824
Br 0.199 0.155 0.377
Br 0.505 0.247 0.088
Br 0.821 0.822 0.140
Br 0.051 0.675 0.986
Br 0.754 0.936 0.891
Br 0.760 0.538 0.915
Rb has 9 to 12 Br at 3.51–4.01 Å; Sb has 3 or 6 Br at 2.49–2.63 Å; Br–Br contacts of 2.33–2.37 Å.

The relaxation of S11 on the coarser k-mesh, printed by the script:
step   energy/eV  volume/Å³  force/(eV/Å)  pressure/GPa  cycles
   1  -566.14749    1229.06         0.471         0.988      13
   2  -566.14957   1253.801        0.4689         0.768      17
   3  -566.29357   1246.464        0.1677         0.277      11
   4  -566.30769    1240.86        0.1087        -0.018       5
   5  -566.32129   1243.579        0.0445        -0.011      21
   6  -566.32433   1243.859        0.0266         0.027      16
   7   -566.2801   1243.858          0.12         0.053      14
   8  -566.26603   1268.898         0.114        -0.129      14
   9  -566.29392   1244.462        0.0327         0.017      28

VASP's OSZICAR for S11, on the final 3×2×2 k-mesh:
       N       E                     dE             d eps       ncg     rms          rms(c)
DAV:   1    -0.566347876232E+03   -0.56635E+03   -0.78130E+00  4584   0.196E+01    0.359E+01
DAV:   2    -0.566302993968E+03    0.44882E-01   -0.98172E-01  5152   0.974E+00    0.249E+01
DAV:   3    -0.566316236505E+03   -0.13243E-01   -0.51913E-01  5112   0.486E+00    0.158E+01
DAV:   4    -0.566290191691E+03    0.26045E-01   -0.21522E-01  5144   0.342E+00    0.467E+00
DAV:   5    -0.566295116715E+03   -0.49250E-02   -0.54916E-02  6096   0.112E+00    0.696E+00
DAV:   6    -0.566295909962E+03   -0.79325E-03   -0.19387E-02  6016   0.597E-01    0.234E+00
DAV:   7    -0.566295117422E+03    0.79254E-03   -0.73305E-03  5952   0.376E-01    0.557E+00
DAV:   8    -0.566294550548E+03    0.56687E-03   -0.28426E-03  5968   0.154E-01    0.503E+00
DAV:   9    -0.566293951751E+03    0.59880E-03   -0.16317E-03  6040   0.133E-01    0.211E+00
DAV:  10    -0.566293993089E+03   -0.41337E-04   -0.36974E-04  5112   0.567E-02    0.213E+00
DAV:  11    -0.566293891744E+03    0.10134E-03   -0.51579E-04  4472   0.872E-02    0.559E-01
DAV:  12    -0.566293904228E+03   -0.12484E-04   -0.19144E-04  3552   0.663E-02    0.352E-01
DAV:  13    -0.566293906977E+03   -0.27487E-05   -0.84709E-05  2504   0.554E-02
   1 F= -.56629391E+03 E0= -.56629391E+03  d E =-.139871E-24

S59, as DFT relaxed it:
P1; a 7.399, b 12.910, c 14.507, α 68.8, β 76.1, γ 79.0
Rb 0.191 0.882 0.856
Rb 0.936 0.630 0.751
Rb 0.543 0.143 0.920
Sb 0.967 0.997 0.124
Sb 0.766 0.546 0.230
Sb 0.765 0.006 0.638
Sb 0.376 0.503 0.966
Sb 0.858 0.407 0.561
Br 0.866 0.887 0.310
Br 0.329 0.244 0.384
Br 0.699 0.875 0.827
Br 0.412 0.647 0.783
Br 0.208 0.380 0.913
Br 0.643 0.866 0.587
Br 0.830 0.356 0.213
Br 0.692 0.148 0.135
Br 0.058 0.115 0.930
Br 0.821 0.618 0.530
Br 0.827 0.140 0.460
Br 0.701 0.404 0.914
Br 0.530 0.636 0.015
Br 0.434 0.108 0.673
Br 0.548 0.483 0.403
Br 0.758 0.891 0.074
Br 0.076 0.374 0.685
Br 0.553 0.388 0.684
Br 0.375 0.059 0.389
Br 0.053 0.546 0.297
Br 0.046 0.619 0.000
Br 0.097 0.896 0.625
Br 0.343 0.372 0.145
Br 0.905 0.134 0.701
Br 0.186 0.100 0.163
Br 0.203 0.716 0.459
Br 0.239 0.845 0.101
Br 0.467 0.813 0.383
Rb has 11 Br at 3.44–4.06 Å; Sb has 3 or 6 Br at 2.50–2.66 Å; Br–Br contacts of 2.32–2.35 Å.

The relaxation of S59 on the coarser k-mesh, printed by the script:
step   energy/eV  volume/Å³  force/(eV/Å)  pressure/GPa  cycles
   1  -565.84393   1227.252        0.4292         1.003      14
   2  -565.84897    1251.96        0.4305         0.784       5
   3  -565.99061   1244.608        0.1096         0.213      19
   4  -566.00919   1240.271        0.0829        -0.029      24
   5  -566.01895   1243.621        0.0619          0.01      47
   6  -566.02202   1250.567        0.1004        -0.027      22
   7  -566.02532   1252.992        0.1554        -0.036      46
   8  -566.02364   1250.899        0.1228         0.007      12
   9  -566.03118   1245.983        0.0643         0.047      23
  10  -566.03433   1247.459        0.0591         0.026      26
  11  -566.03643   1252.184        0.0723        -0.046      17
  12  -566.03951   1251.278        0.0422        -0.012      26
  13  -566.03963   1247.769        0.0626         0.016      20
  14  -566.04061    1246.16        0.0329         0.019       5

VASP's OSZICAR for S59, on the final 3×2×2 k-mesh:
       N       E                     dE             d eps       ncg     rms          rms(c)
DAV:   1    -0.566215484243E+03   -0.56622E+03   -0.66823E+00  5160   0.142E+01    0.189E+01
DAV:   2    -0.566111355313E+03    0.10413E+00   -0.10524E+00  5672   0.880E+00    0.163E+01
DAV:   3    -0.566304660949E+03   -0.19331E+00   -0.15149E+00  5776   0.888E+00    0.474E+01
DAV:   4    -0.566066437472E+03    0.23822E+00   -0.92705E-01  5368   0.746E+00    0.381E+00
DAV:   5    -0.566090881363E+03   -0.24444E-01   -0.20652E-01  5768   0.194E+00    0.397E+00
DAV:   6    -0.566092898148E+03   -0.20168E-02   -0.27011E-02  5744   0.988E-01    0.987E-01
DAV:   7    -0.566093565806E+03   -0.66766E-03   -0.17450E-02  6128   0.446E-01    0.589E+00
DAV:   8    -0.566092926407E+03    0.63940E-03   -0.43597E-03  6128   0.232E-01    0.548E+00
DAV:   9    -0.566092819087E+03    0.10732E-03   -0.15731E-03  6080   0.130E-01    0.621E+00
DAV:  10    -0.566091501762E+03    0.13173E-02   -0.16019E-03  5768   0.168E-01    0.627E+00
DAV:  11    -0.566091421682E+03    0.80081E-04   -0.55157E-04  5632   0.928E-02    0.569E+00
DAV:  12    -0.566090666962E+03    0.75472E-03   -0.96653E-04  5432   0.109E-01    0.340E+00
DAV:  13    -0.566090516671E+03    0.15029E-03   -0.65328E-04  5408   0.640E-02    0.254E+00
DAV:  14    -0.566090357575E+03    0.15910E-03   -0.19555E-04  3112   0.879E-02    0.187E+00
DAV:  15    -0.566090266044E+03    0.91530E-04   -0.63280E-04  4800   0.773E-02    0.989E-01
DAV:  16    -0.566090252427E+03    0.13618E-04   -0.11799E-04  2816   0.741E-02    0.442E-01
DAV:  17    -0.566090250294E+03    0.21323E-05   -0.69260E-05  2336   0.510E-02
   1 F= -.56609025E+03 E0= -.56609025E+03  d E =-.550798E-18

S60, as DFT relaxed it:
P1; a 9.481, b 12.749, c 12.785, α 62.1, β 68.4, γ 70.7
Rb 0.511 0.812 0.892
Rb 0.167 0.982 0.425
Rb 0.841 0.011 0.085
Sb 0.325 0.136 0.999
Sb 0.109 0.263 0.566
Sb 0.024 0.687 0.981
Sb 0.677 0.895 0.492
Sb 0.412 0.527 0.415
Br 0.300 0.356 0.859
Br 0.266 0.267 0.356
Br 0.010 0.911 0.814
Br 0.396 0.960 0.613
Br 0.680 0.678 0.651
Br 0.309 0.640 0.855
Br 0.886 0.208 0.546
Br 0.450 0.164 0.128
Br 0.351 0.902 0.150
Br 0.268 0.626 0.568
Br 0.042 0.474 0.141
Br 0.566 0.856 0.360
Br 0.678 0.116 0.335
Br 0.128 0.751 0.099
Br 0.428 0.307 0.565
Br 0.596 0.083 0.863
Br 0.676 0.527 0.411
Br 0.022 0.490 0.493
Br 0.649 0.427 0.172
Br 0.484 0.509 0.040
Br 0.785 0.939 0.621
Br 0.927 0.636 0.849
Br 0.954 0.832 0.371
Br 0.744 0.757 0.087
Br 0.054 0.167 0.143
Br 0.785 0.279 0.824
Br 0.206 0.085 0.878
Br 0.887 0.405 0.853
Rb has 10 or 11 Br at 3.47–3.93 Å; Sb has 3 or 6 Br at 2.49–2.68 Å; Br–Br contacts of 2.34–2.36 Å.

The relaxation of S60 on the coarser k-mesh, printed by the script:
step   energy/eV  volume/Å³  force/(eV/Å)  pressure/GPa  cycles
   1  -565.98303    1234.74        0.4308         0.974      13
   2  -565.98216   1259.596        0.4272         0.752       5
   3  -566.10251   1241.189         0.264         0.585      28
   4  -566.13049   1255.393        0.1744        -0.215      18
   5  -566.15098   1251.698        0.0795        -0.069       5
   6  -566.14937   1245.591         0.141         0.063      22
   7  -566.15108   1243.007        0.1069         0.091      16
   8  -566.15535   1245.983        0.0295         0.024      18

VASP's OSZICAR for S60, on the final 3×2×2 k-mesh:
       N       E                     dE             d eps       ncg     rms          rms(c)
DAV:   1    -0.566202311514E+03   -0.56620E+03   -0.81209E+00  4760   0.199E+01    0.411E+01
DAV:   2    -0.566160945203E+03    0.41366E-01   -0.96041E-01  5264   0.102E+01    0.273E+01
DAV:   3    -0.566163742720E+03   -0.27975E-02   -0.42018E-01  5312   0.441E+00    0.106E+01
DAV:   4    -0.566151845596E+03    0.11897E-01   -0.14457E-01  5392   0.274E+00    0.427E+00
DAV:   5    -0.566153836348E+03   -0.19908E-02   -0.37154E-02  6000   0.944E-01    0.191E+00
DAV:   6    -0.566154115283E+03   -0.27894E-03   -0.88043E-03  6128   0.364E-01    0.203E-01
DAV:   7    -0.566153954334E+03    0.16095E-03   -0.24993E-03  6128   0.193E-01    0.551E-01
DAV:   8    -0.566154037135E+03   -0.82801E-04   -0.11143E-03  6032   0.936E-02    0.154E-01
DAV:   9    -0.566154021122E+03    0.16012E-04   -0.34342E-04  5520   0.673E-02    0.936E-02
DAV:  10    -0.566154030247E+03   -0.91249E-05   -0.14230E-04  3976   0.559E-02    0.206E-02
DAV:  11    -0.566154036873E+03   -0.66263E-05   -0.84216E-05  3080   0.518E-02
   1 F= -.56615404E+03 E0= -.56615404E+03  d E =-.681039E-25

SbBr5, as DFT relaxed it:
P-1; a 4.452, b 7.421, c 12.211, α 88.3, β 82.8, γ 89.7
Sb 2i 0.403 0.858 0.686
Br 2i 0.713 0.520 0.128
Br 2i 0.019 0.212 0.866
Br 2i 0.641 0.848 0.869
Br 2i 0.241 0.381 0.401
Br 2i 0.715 0.126 0.604
Sb has 3 Br at 2.54–2.59 Å; Br–Br contacts of 2.33 Å.

The relaxation of SbBr5 on the coarser k-mesh, printed by the script:
step   energy/eV  volume/Å³  force/(eV/Å)  pressure/GPa  cycles
   1  -186.41258    398.795        0.3831         0.796      11
   2  -186.40873    406.822        0.3928         0.589      11
   3  -186.45369    399.688        0.0713         0.132       9
   4  -186.44386    401.107        0.0968         -0.08       9
   5  -186.45625    400.694        0.0172        -0.026       9
   6  -186.45662    400.086        0.0049         0.022       9

VASP's OSZICAR for SbBr5, on the final 5×3×2 k-mesh:
       N       E                     dE             d eps       ncg     rms          rms(c)
DAV:   1    -0.186441202332E+03   -0.18644E+03   -0.22347E+00  3480   0.145E+01    0.799E-01
DAV:   2    -0.186452764766E+03   -0.11562E-01   -0.13216E-01  4184   0.418E+00    0.664E-01
DAV:   3    -0.186456306108E+03   -0.35413E-02   -0.12750E-02  3912   0.111E+00    0.274E-01
DAV:   4    -0.186456893261E+03   -0.58715E-03   -0.13883E-03  3960   0.320E-01    0.941E-02
DAV:   5    -0.186456915846E+03   -0.22585E-04   -0.32080E-04  3464   0.129E-01    0.163E-02
DAV:   6    -0.186456911046E+03    0.48003E-05   -0.12217E-05  2320   0.783E-02    0.746E-03
DAV:   7    -0.186456906018E+03    0.50272E-05   -0.34210E-05  3176   0.394E-02    0.582E-03
DAV:   8    -0.186456903648E+03    0.23705E-05   -0.67464E-07  1592   0.273E-02
   1 F= -.18645690E+03 E0= -.18645690E+03  d E =-.114633E-26

SbBr7, as DFT relaxed it:
Pnma; a 10.603, b 7.560, c 13.968, α 90.0, β 90.0, γ 90.0
Sb 4c 0.596 0.250 0.312
Br 4c 0.233 0.750 0.375
Br 4c 0.563 0.250 0.697
Br 4c 0.549 0.250 0.128
Br 8d 0.728 0.004 0.372
Br 4c 0.486 0.750 0.055
Br 4c 0.905 0.250 0.086
Sb has 4 Br at 2.47–2.63 Å; Br–Br contacts of 2.39–2.58 Å.

The relaxation of SbBr7 on the coarser k-mesh, printed by the script:
step   energy/eV  volume/Å³  force/(eV/Å)  pressure/GPa  cycles
   1  -475.04081   1359.812        0.2918        -0.903       9
   2  -475.16018    1332.79        0.2929        -0.859      11
   3  -475.35554   1293.303        0.2807        -0.769      11
   4  -475.56046   1251.205        0.2512        -0.654      11
   5  -475.68258   1224.544        0.2252        -0.582      10
   6  -475.76825   1204.848        0.2001        -0.527      10
   7  -475.83807   1187.455        0.1776        -0.489      10
   8  -475.90396   1170.848        0.1546        -0.436      10
   9  -475.96373   1154.392         0.136        -0.387      10
  10  -476.01992   1136.776        0.1126        -0.312      10
  11   -476.0661   1119.974         0.082        -0.222      10
  12  -476.10509   1097.281        0.0713        -0.018      10
  13  -476.10793   1083.294        0.0955         0.135      10
  14  -476.11748   1085.213        0.0904         0.168       9
  15  -476.12228   1089.895        0.0947         0.141       9
  16  -476.14369    1089.52        0.0895         0.144      10
  17   -476.1922   1085.608        0.1649         0.362      10
  18  -476.20035    1082.65        0.3036          0.75      11
  19   -476.2522   1088.763        0.2692         0.433      11
  20  -476.29456   1097.797        0.1729         0.188       9
  21  -476.33308   1111.432        0.1739         0.173      10
  22  -476.34805    1115.05        0.0652         0.049      11
  23   -476.3494   1116.785        0.0498         0.027       9
  24  -476.35211   1119.731        0.0204         0.017       9

VASP's OSZICAR for SbBr7, on the final 3×2×2 k-mesh:
       N       E                     dE             d eps       ncg     rms          rms(c)
DAV:   1    -0.476413138904E+03   -0.47641E+03   -0.47292E+00  4384   0.118E+01    0.149E+00
DAV:   2    -0.476381627254E+03    0.31512E-01   -0.28342E-01  4720   0.778E+00    0.884E-01
DAV:   3    -0.476392447375E+03   -0.10820E-01   -0.75991E-02  5368   0.166E+00    0.634E-01
DAV:   4    -0.476393856051E+03   -0.14087E-02   -0.54601E-03  4808   0.703E-01    0.267E-01
DAV:   5    -0.476393948001E+03   -0.91950E-04   -0.15703E-03  5152   0.308E-01    0.733E-02
DAV:   6    -0.476393890614E+03    0.57387E-04   -0.15036E-04  3344   0.112E-01    0.191E-02
DAV:   7    -0.476393897240E+03   -0.66263E-05   -0.11809E-04  2952   0.563E-02    0.676E-03
DAV:   8    -0.476393898706E+03   -0.14663E-05   -0.65709E-06  1920   0.546E-02
   1 F= -.47639390E+03 E0= -.47639390E+03  d E =-.382210E-19

SbBr11, as DFT relaxed it:
P-1; a 7.160, b 7.427, c 8.048, α 87.9, β 86.6, γ 69.6
Sb 1g 0.000 0.500 0.500
Br 2i 0.527 0.782 0.159
Br 2i 0.344 0.761 0.917
Br 1a 0.000 0.000 0.000
Br 2i 0.775 0.304 0.465
Br 2i 0.881 0.553 0.804
Br 2i 0.287 0.173 0.577
Sb has 6 Br at 2.54–2.65 Å; Br–Br contacts of 2.45–2.67 Å.

The relaxation of SbBr11 on the coarser k-mesh, printed by the script:
step   energy/eV  volume/Å³  force/(eV/Å)  pressure/GPa  cycles
   1  -171.42272    445.166        0.0918        -0.467       9
   2  -171.45649    436.305        0.0887        -0.391       9
   3  -171.50967    423.108        0.0771         -0.27       9
   4  -171.55085    410.402        0.0593        -0.128       9
   5  -171.56818    400.972        0.0731        -0.035      10
   6    -171.572     400.97        0.0381         0.006       8
   7  -171.57487     402.33        0.0229         0.014       8
   8  -171.57808    402.819        0.0378        -0.034       9
   9  -171.57976    402.797        0.0905        -0.127      10
  10  -171.58247     402.32        0.0634         0.003       9
  11  -171.58272    400.071        0.0266         0.059       9
  12  -171.58438      400.3        0.0135         0.045       9

VASP's OSZICAR for SbBr11, on the final 4×3×4 k-mesh:
       N       E                     dE             d eps       ncg     rms          rms(c)
DAV:   1    -0.171587274805E+03   -0.17159E+03   -0.18212E+00  4386   0.105E+01    0.767E-01
DAV:   2    -0.171581634239E+03    0.56406E-02   -0.86692E-02  5509   0.256E+00    0.525E-01
DAV:   3    -0.171581657179E+03   -0.22940E-04   -0.20814E-02  5259   0.109E+00    0.319E-01
DAV:   4    -0.171582093121E+03   -0.43594E-03   -0.30553E-03  4750   0.659E-01    0.156E-01
DAV:   5    -0.171582179640E+03   -0.86519E-04   -0.54633E-04  5131   0.271E-01    0.240E-02
DAV:   6    -0.171582170015E+03    0.96252E-05   -0.45759E-05  5145   0.593E-02    0.146E-02
DAV:   7    -0.171582166065E+03    0.39499E-05   -0.90541E-06  3241   0.212E-02    0.421E-03
DAV:   8    -0.171582167397E+03   -0.13318E-05   -0.13585E-06  2189   0.330E-02
   1 F= -.17158217E+03 E0= -.17158217E+03  d E =-.166277E-17

RbSb2Br7, as DFT relaxed it:
P-1; a 7.485, b 9.409, c 10.278, α 78.1, β 85.3, γ 77.1
Rb 2i 0.396 0.847 0.309
Sb 2i 0.866 0.654 0.617
Sb 2i 0.312 0.710 0.929
Br 2i 0.893 0.860 0.417
Br 2i 0.950 0.817 0.783
Br 2i 0.508 0.798 0.646
Br 2i 0.753 0.483 0.438
Br 2i 0.880 0.342 0.849
Br 2i 0.269 0.985 0.941
Br 2i 0.621 0.645 0.057
Rb has 11 Br at 3.54–4.01 Å; Sb has 4 or 5 Br at 2.55–3.07 Å.

The relaxation of RbSb2Br7 on the coarser k-mesh, printed by the script:
step   energy/eV  volume/Å³  force/(eV/Å)  pressure/GPa  cycles
   1  -335.06657    729.427        0.0773        -0.474      12
   2  -335.11444    714.928        0.0806        -0.277      14
   3  -335.15931    695.592        0.0654        -0.041      14
   4  -335.16151    685.635        0.0304         0.052      13
   5   -335.1638    688.396        0.0118         0.053      29
   6  -335.16337    691.789         0.012        -0.034      27
   7  -335.16407    689.798        0.0073         0.005      14

VASP's OSZICAR for RbSb2Br7, on the final 3×3×3 k-mesh:
       N       E                     dE             d eps       ncg     rms          rms(c)
DAV:   1    -0.335196410336E+03   -0.33520E+03   -0.57304E+00  5360   0.136E+01    0.780E+01
DAV:   2    -0.335197697334E+03   -0.12870E-02   -0.73648E-01  6096   0.713E+00    0.471E+01
DAV:   3    -0.335171661686E+03    0.26036E-01   -0.21933E-01  6104   0.255E+00    0.952E+00
DAV:   4    -0.335171135138E+03    0.52655E-03   -0.78197E-02  6064   0.133E+00    0.489E+00
DAV:   5    -0.335171442814E+03   -0.30768E-03   -0.16357E-02  6328   0.721E-01    0.443E+00
DAV:   6    -0.335171327958E+03    0.11486E-03   -0.79588E-03  6168   0.396E-01    0.162E+00
DAV:   7    -0.335171227834E+03    0.10012E-03   -0.18866E-03  6184   0.210E-01    0.457E-01
DAV:   8    -0.335171290966E+03   -0.63132E-04   -0.63357E-04  6328   0.112E-01    0.210E-01
DAV:   9    -0.335171305385E+03   -0.14419E-04   -0.15692E-04  4536   0.520E-02    0.658E-02
DAV:  10    -0.335171313770E+03   -0.83845E-05   -0.54662E-05  3376   0.518E-02    0.152E-01
DAV:  11    -0.335171314085E+03   -0.31542E-06   -0.26400E-05  3136   0.568E-02
   1 F= -.33517131E+03 E0= -.33517131E+03  d E =-.370268E-13

RbSbBr4, as DFT relaxed it:
C2/c; a 9.545, b 17.578, c 6.885, α 90.0, β 118.6, γ 90.0
Rb 4e 0.000 0.667 0.750
Sb 4e 0.500 0.570 0.250
Br 8f 0.802 0.941 0.289
Br 8f 0.190 0.827 0.711
Rb has 6 Br at 3.36–3.47 Å; Sb has 6 Br at 2.67–3.04 Å.

The relaxation of RbSbBr4 on the coarser k-mesh, printed by the script:
step   energy/eV  volume/Å³  force/(eV/Å)  pressure/GPa  cycles
   1  -199.99115    540.931        0.0473         -0.33      12
   2  -200.00985    530.167        0.0458        -0.226      17
   3  -200.02923    515.999        0.0233        -0.089      13
   4  -200.03241    507.135        0.0177         0.022      18

VASP's OSZICAR for RbSbBr4, on the final 4×3×3 k-mesh:
       N       E                     dE             d eps       ncg     rms          rms(c)
DAV:   1    -0.200048463786E+03   -0.20005E+03   -0.29286E+00  4080   0.952E+00    0.325E+01
DAV:   2    -0.200041514615E+03    0.69492E-02   -0.32787E-01  4344   0.398E+00    0.205E+01
DAV:   3    -0.200036252312E+03    0.52623E-02   -0.19364E-01  4696   0.265E+00    0.118E+01
DAV:   4    -0.200030844087E+03    0.54082E-02   -0.61022E-02  4344   0.159E+00    0.556E-01
DAV:   5    -0.200031871964E+03   -0.10279E-02   -0.12537E-02  4480   0.518E-01    0.248E-01
DAV:   6    -0.200031902194E+03   -0.30230E-04   -0.24479E-03  4792   0.245E-01    0.676E-01
DAV:   7    -0.200031976780E+03   -0.74586E-04   -0.74625E-04  4648   0.873E-02    0.565E-01
DAV:   8    -0.200031982276E+03   -0.54962E-05   -0.13170E-04  3984   0.536E-02    0.277E-01
DAV:   9    -0.200031994884E+03   -0.12608E-04   -0.58867E-05  3944   0.382E-02    0.622E-02
DAV:  10    -0.200031998324E+03   -0.34402E-05   -0.92620E-06  2312   0.280E-02
   1 F= -.20003200E+03 E0= -.20003200E+03  d E =-.108830E-29

RbBr3, as DFT relaxed it:
Pnma; a 9.828, b 6.160, c 9.040, α 90.0, β 90.0, γ 90.0
Rb 4c 0.676 0.250 0.465
Br 4c 0.335 0.250 0.365
Br 4c 0.126 0.250 0.553
Br 4c 0.935 0.250 0.734
Rb has 10 Br at 3.37–3.88 Å; Br–Br contacts of 2.49–2.66 Å.

The relaxation of RbBr3 on the coarser k-mesh, printed by the script:
step   energy/eV  volume/Å³  force/(eV/Å)  pressure/GPa  cycles
   1  -237.25188     572.12        0.0669        -0.574       8
   2  -237.28206     560.75        0.0641        -0.354      11
   3  -237.30692    547.302        0.0127        -0.005      11

VASP's OSZICAR for RbBr3, on the final 4×3×3 k-mesh:
       N       E                     dE             d eps       ncg     rms          rms(c)
DAV:   1    -0.237310610295E+03   -0.23731E+03   -0.23347E+00  2268   0.636E+00    0.235E+01
DAV:   2    -0.237305796573E+03    0.48137E-02   -0.27548E-01  3448   0.149E+00    0.104E+01
DAV:   3    -0.237306852869E+03   -0.10563E-02   -0.11055E-02  2852   0.317E-01    0.648E+00
DAV:   4    -0.237307939675E+03   -0.10868E-02   -0.13255E-02  2552   0.442E-01    0.402E+00
DAV:   5    -0.237307736424E+03    0.20325E-03   -0.21465E-03  2564   0.139E-01    0.857E-01
DAV:   6    -0.237307725122E+03    0.11302E-04   -0.24757E-04  3024   0.485E-02    0.260E-02
DAV:   7    -0.237307726294E+03   -0.11721E-05   -0.46060E-05  2368   0.207E-02
   1 F= -.23730773E+03 E0= -.23730773E+03  d E =-.513618E-16

RbBr4, as DFT relaxed it:
P1; a 5.363, b 7.125, c 9.349, α 93.4, β 94.8, γ 98.7
Rb 0.194 0.377 0.302
Rb 0.623 0.839 0.804
Br 0.973 0.539 0.991
Br 0.585 0.273 0.007
Br 0.727 0.749 0.216
Br 0.520 0.913 0.392
Br 0.038 0.654 0.591
Br 0.663 0.397 0.603
Br 0.271 0.131 0.607
Br 0.209 0.020 0.024
Rb has 10 Br at 3.38–4.04 Å; Br–Br contacts of 2.40–2.62 Å.

The relaxation of RbBr4 on the coarser k-mesh, printed by the script:
step   energy/eV  volume/Å³  force/(eV/Å)  pressure/GPa  cycles
   1  -144.45028    385.714        0.0953         -0.57       8
   2  -144.47529    378.048        0.0913         -0.42      11
   3  -144.51802    362.073        0.0512        -0.058      23
   4  -144.52529    357.462        0.0378         0.053      11
   5  -144.53032    355.916        0.0554         0.124      12
   6  -144.53535    355.581        0.0824         0.064      12
   7  -144.54088    354.992        0.1305         0.026      11
   8  -144.54229    353.571        0.1705         0.056      11
   9  -144.54761     355.74        0.1218        -0.049      12
  10  -144.54405    351.983        0.1783         0.245      13
  11  -144.54781    351.585        0.2172        -0.008      18
  12  -144.56013    350.524        0.0731         0.177      12
  13    -144.565    351.284        0.1112          0.09      11
  14  -144.56843    352.302        0.0493          0.04      13
  15  -144.56892    352.328         0.028         0.043      11
  16  -144.56958    352.245        0.0232         0.054      12
  17  -144.56979    352.733        0.0257        -0.011      11
  18  -144.56999    352.703        0.0247         0.005      13
  19  -144.57023    352.729        0.0261         0.014      14
  20  -144.57075    352.452        0.0256         0.035      13
  21  -144.57115    352.118        0.0537         0.087      13
  22  -144.57246    352.362        0.0285         0.048      11
  23  -144.56585    352.182        0.2696          0.19      12
  24  -144.57372    352.411         0.027         0.028      13
  25  -144.57537    352.364        0.1292         0.054      13
  26  -144.57746    352.439        0.0289         0.012      11
  27  -144.57684    352.268         0.213         0.067      13
  28  -144.58053    352.262        0.0416         0.014      11
  29  -144.58154    351.799         0.177         0.022      14
  30  -144.58447    351.799        0.0709         0.013      12
  31  -144.58577    351.244         0.121        -0.004      13
  32  -144.58787    351.305        0.0611        -0.004      13
  33  -144.58976    351.097        0.0154        -0.014      11
  34  -144.59065    350.603        0.0267        -0.005      11
  35  -144.59105    350.894         0.032        -0.009      14
  36  -144.59135    350.947        0.0141        -0.003      12

VASP's OSZICAR for RbBr4, on the final 5×4×3 k-mesh:
       N       E                     dE             d eps       ncg     rms          rms(c)
DAV:   1    -0.144587831873E+03   -0.14459E+03   -0.13940E+00  3772   0.616E+00    0.212E+01
DAV:   2    -0.144584408447E+03    0.34234E-02   -0.15385E-01  5256   0.126E+00    0.758E+00
DAV:   3    -0.144585234695E+03   -0.82625E-03   -0.46979E-03  4392   0.256E-01    0.404E+00
DAV:   4    -0.144586222245E+03   -0.98755E-03   -0.57097E-03  4224   0.365E-01    0.282E+00
DAV:   5    -0.144586069087E+03    0.15316E-03   -0.86063E-04  4440   0.115E-01    0.615E-01
DAV:   6    -0.144586063625E+03    0.54616E-05   -0.10632E-04  4720   0.394E-02    0.291E-02
DAV:   7    -0.144586065030E+03   -0.14041E-05   -0.12749E-05  3720   0.142E-02
   1 F= -.14458607E+03 E0= -.14458607E+03  d E =-.458028E-22

RbBr7, as DFT relaxed it:
Cmcm; a 6.410, b 8.523, c 21.273, α 90.0, β 90.0, γ 90.0
Rb 4c 0.500 0.825 0.750
Br 8f 0.500 0.365 0.497
Br 8f 0.500 0.961 0.596
Br 8f 0.500 0.188 0.662
Br 4c 0.500 0.435 0.750
Rb has 11 Br at 3.32–3.89 Å; Br–Br contacts of 2.30–2.40 Å.

The relaxation of RbBr7 on the coarser k-mesh, printed by the script:
step   energy/eV  volume/Å³  force/(eV/Å)  pressure/GPa  cycles
   1  -222.08523    635.772        0.0736        -0.557      13
   2  -222.13253    623.128        0.0727        -0.474      11
   3  -222.20662    605.965        0.0621        -0.346      10
   4  -222.25149      591.5        0.0461        -0.141      11
   5  -222.25975    578.117        0.1372         0.001      11
   6  -222.26044     578.74        0.1441         0.153      10
   7  -222.26347    583.798        0.0156        -0.023      12
   8  -222.26416    581.139        0.0156         0.002      10

VASP's OSZICAR for RbBr7, on the final 5×5×1 k-mesh:
       N       E                     dE             d eps       ncg     rms          rms(c)
DAV:   1    -0.222560702944E+03   -0.22256E+03   -0.26801E+00  1904   0.868E+00    0.201E+01
DAV:   2    -0.222326968934E+03    0.23373E+00   -0.71199E-01  1808   0.394E+00    0.565E+00
DAV:   3    -0.222306729047E+03    0.20240E-01   -0.17188E-01  1776   0.136E+00    0.515E+00
DAV:   4    -0.222274952076E+03    0.31777E-01   -0.46748E-02  1872   0.838E-01    0.449E-01
DAV:   5    -0.222257467358E+03    0.17485E-01   -0.31487E-02  1808   0.864E-01    0.113E+00
DAV:   6    -0.222259225030E+03   -0.17577E-02   -0.17934E-02  1672   0.387E-01    0.529E-01
DAV:   7    -0.222258242652E+03    0.98238E-03   -0.20442E-03  2208   0.136E-01    0.100E+00
DAV:   8    -0.222257712313E+03    0.53034E-03   -0.15165E-03  1872   0.155E-01    0.872E-02
DAV:   9    -0.222257763916E+03   -0.51602E-04   -0.50345E-04  1768   0.696E-02    0.156E-01
DAV:  10    -0.222257777275E+03   -0.13359E-04   -0.74298E-05  1872   0.293E-02    0.338E-02
DAV:  11    -0.222257781218E+03   -0.39431E-05   -0.11011E-05  1288   0.112E-02
   1 F= -.22225778E+03 E0= -.22225778E+03  d E =-.437607E-16

Rb2SbBr6, as DFT relaxed it:
I41/a (origin choice 1); a 10.638, b 10.638, c 21.235, α 90.0, β 90.0, γ 90.0
Rb 16f 0.251 0.250 0.625
Sb 4b 0.500 0.000 0.250
Sb 4a 0.000 0.500 0.250
Br 16f 0.496 0.252 0.250
Br 16f 0.248 0.496 0.500
Br 8e 0.000 0.500 0.624
Br 8e 0.500 0.500 0.626
Rb has 12 Br at 3.73–3.80 Å; Sb has 6 Br at 2.68 Å.

The relaxation of Rb2SbBr6 on the coarser k-mesh, printed by the script:
step   energy/eV  volume/Å³  force/(eV/Å)  pressure/GPa  cycles
   1  -586.97192   1239.893         0.448         0.537      14
   2  -587.03699    1215.26        0.4485         0.808      17
   3  -587.28203   1196.423        0.2062         0.447      23
   4  -587.33314   1197.858        0.0433          0.01      16
   5  -587.33758    1200.12        0.0552        -0.047       5
   6  -587.34107   1201.607        0.0065         0.001      21

VASP's OSZICAR for Rb2SbBr6, on the final 4×4×3 k-mesh:
       N       E                     dE             d eps       ncg     rms          rms(c)
DAV:   1    -0.587426310427E+03   -0.58743E+03   -0.66736E+00 13456   0.126E+01    0.364E+01
DAV:   2    -0.587395134881E+03    0.31176E-01   -0.74860E-01 14872   0.638E+00    0.244E+01
DAV:   3    -0.587427972482E+03   -0.32838E-01   -0.40709E-01 15104   0.366E+00    0.153E+01
DAV:   4    -0.587410654811E+03    0.17318E-01   -0.17747E-01 15088   0.253E+00    0.991E-01
DAV:   5    -0.587415076858E+03   -0.44220E-02   -0.37265E-02 15328   0.819E-01    0.198E+00
DAV:   6    -0.587416353177E+03   -0.12763E-02   -0.13910E-02 15320   0.481E-01    0.180E+00
DAV:   7    -0.587416549439E+03   -0.19626E-03   -0.46284E-03 15264   0.275E-01    0.204E-01
DAV:   8    -0.587416716745E+03   -0.16731E-03   -0.15241E-03 15064   0.156E-01    0.196E-01
DAV:   9    -0.587416763724E+03   -0.46979E-04   -0.50291E-04 12144   0.918E-02    0.150E-01
DAV:  10    -0.587416787485E+03   -0.23761E-04   -0.18953E-04  8968   0.668E-02    0.212E-02
DAV:  11    -0.587416801729E+03   -0.14244E-04   -0.79213E-05  6904   0.558E-02    0.187E-02
DAV:  12    -0.587416805269E+03   -0.35396E-05   -0.36246E-05  6072   0.506E-02
   1 F= -.58741681E+03 E0= -.58738778E+03  d E =-.580435E-01

RbSb2Br11, as DFT relaxed it:
P1; a 7.141, b 7.292, c 10.956, α 104.0, β 94.6, γ 117.2
Rb 0.662 0.441 0.167
Sb 0.918 0.700 0.584
Sb 0.955 0.987 0.995
Br 0.220 0.750 0.468
Br 0.663 0.296 0.450
Br 0.757 0.848 0.443
Br 0.157 0.481 0.736
Br 0.165 0.963 0.189
Br 0.631 0.900 0.103
Br 0.120 0.398 0.109
Br 0.278 0.073 0.883
Br 0.810 0.573 0.885
Br 0.735 0.998 0.802
Br 0.349 0.375 0.599
Rb has 10 Br at 3.45–3.79 Å; Sb has 3 or 6 Br at 2.52–2.61 Å; Br–Br contacts of 2.34 Å.

The relaxation of RbSb2Br11 on the coarser k-mesh, printed by the script:
step   energy/eV  volume/Å³  force/(eV/Å)  pressure/GPa  cycles
   1  -219.86611    475.402        0.3846          0.95      15
   2  -219.86347    484.972        0.3899         0.718      25
   3  -219.91735    478.263        0.1556         0.367      14
   4  -219.91291    481.921        0.1387        -0.218      33
   5  -219.92836    481.001        0.0545        -0.021      16
   6  -219.92916    480.145        0.0227         0.002      17
   7  -219.92957    479.954        0.0129         0.017      16

VASP's OSZICAR for RbSb2Br11, on the final 4×4×3 k-mesh:
       N       E                     dE             d eps       ncg     rms          rms(c)
DAV:   1    -0.220077511021E+03   -0.22008E+03   -0.43638E+00  7240   0.184E+01    0.275E+01
DAV:   2    -0.219993228212E+03    0.84283E-01   -0.86461E-01  6624   0.657E+00    0.173E+01
DAV:   3    -0.219935920217E+03    0.57308E-01   -0.40291E-01  7184   0.518E+00    0.724E+00
DAV:   4    -0.219934746565E+03    0.11737E-02   -0.14670E-01  6504   0.258E+00    0.730E-01
DAV:   5    -0.219932582235E+03    0.21643E-02   -0.24543E-02  7200   0.965E-01    0.481E-01
DAV:   6    -0.219931578025E+03    0.10042E-02   -0.51353E-03  7696   0.459E-01    0.787E-01
DAV:   7    -0.219931811689E+03   -0.23366E-03   -0.19935E-03  7024   0.195E-01    0.897E-01
DAV:   8    -0.219931541009E+03    0.27068E-03   -0.51079E-04  7480   0.160E-01    0.525E-01
DAV:   9    -0.219931542615E+03   -0.16061E-05   -0.39920E-04  5912   0.716E-02    0.291E-01
DAV:  10    -0.219931550887E+03   -0.82723E-05   -0.56860E-05  5408   0.625E-02    0.820E-03
DAV:  11    -0.219931552602E+03   -0.17143E-05   -0.12961E-05  3320   0.386E-02
   1 F= -.21993155E+03 E0= -.21993155E+03  d E =-.531304E-33
